# A search for the whole electrode reaction for F1-1: Cd5Bi6PbO18F6

Its self-consistent runs, the preliminary ones and those for corrections included. Energies and band edges depend on the cutoff and k-points, and different programs and functionals share no zero
| Program | Functional | Cutoff (eV) | Cell | Å³/atom | k-points | Energy (eV) | Pressure (GPa) | Largest force (eV/Å) |
| --- | --- | --- | --- | --- | --- | --- | --- | --- |
| VASP | r2scan+rvv10 (spin) | 500 | O8 | 12.975 | 12 | −45.84282 |  | 0.6843 |
| VASP | r2scan+rvv10 (spin) | 600 | O8 | 16.455 | 12 | −46.56322 | 0.073 | 0.0369 |
| VASP | r2scan+rvv10 (spin) | 600 | O8 | 16.382 | 9 | −46.56355 | 0.006 | 0.0039 |
| VASP | r2scan+rvv10 | 500 | O8 | 16.382 | 9 | −40.87446 |  | 0.2180 |
| VASP | r2scan+rvv10 (spin) | 500 | O8 | 16.382 | 9 | −46.54379 |  | 0.1064 |
| VASP | r2scan+rvv10 (spin) | 500 | O8 | 16.382 | 9 | −46.54180 |  | 0.0977 |
| VASP | r2scan+rvv10 (spin) | 500 | O16 | 16.382 | 9 | −93.07049 |  | 0.0945 |
| VASP | r2scan+rvv10 (spin) | 500 | O16 | 16.382 | 10 | −93.08611 |  | 0.0902 |
| VASP | r2scan+rvv10 (spin) | 600 | O8 | 16.382 | 26 | −46.56329 | −0.103 | 0.0045 |
| VASP | r2scan+rvv10 (spin) | 500 | O8 | 12.975 | 24 | −45.84319 |  | 0.6848 |
| VASP | r2scan+rvv10 (spin) | 500 | O8 | 12.975 | 24 | −46.15198 |  | 0.6853 |
| VASP | r2scan+rvv10 (spin) | 500 | O16 | 12.975 | 22 | −92.15458 |  | 0.7489 |
| VASP | r2scan+rvv10 (spin) | 500 | Cd1F2 | 12.960 | 10 | −32.92834 |  | 0.0000 |
| VASP | r2scan+rvv10 | 600 | Cd1F2 | 12.898 | 8 | −32.92196 | −0.013 | 0.0000 |
| VASP | r2scan+rvv10 | 600 | Cd1F2 | 12.898 | 29 | −32.92253 | −0.048 | 0.0000 |
| VASP | r2scan+rvv10 (spin) | 500 | Cd8Bi4O18 | 13.874 | 7 | −528.67373 |  | 0.1068 |
| VASP | r2scan+rvv10 | 600 | Cd8Bi4O18 | 13.716 | 7 | −528.70293 | 0.042 | 0.0163 |
| VASP | r2scan+rvv10 (spin) | 500 | Cd8Bi4O18 | 13.716 | 10 | −528.70824 |  | 0.0151 |
| VASP | r2scan+rvv10 | 500 | Cd8Bi4O18 | 13.716 | 10 | −528.70824 |  | 0.0203 |
| VASP | r2scan+rvv10 | 600 | Cd8Bi4O18 | 13.716 | 19 | −528.70609 | −0.034 | 0.0227 |
| VASP | r2scan+rvv10 (spin) | 500 | Bi2O2F2 | 14.461 | 12 | −144.91643 |  | 0.0458 |
| VASP | r2scan+rvv10 | 600 | Bi2O2F2 | 14.320 | 9 | −144.91091 | −0.011 | 0.0057 |
| VASP | r2scan+rvv10 | 600 | Bi2O2F2 | 14.320 | 32 | −144.91186 | −0.003 | 0.0089 |
| VASP | r2scan+rvv10 (spin) | 500 | Cd4Pb2O8 | 13.456 | 12 | −253.37086 |  | 0.0620 |
| VASP | r2scan+rvv10 | 600 | Cd4Pb2O8 | 13.269 | 12 | −253.37929 | −0.004 | 0.0050 |
| VASP | r2scan+rvv10 | 600 | Cd4Pb2O8 | 13.269 | 38 | −253.39250 | 0.039 | 0.0064 |
| VASP | r2scan+rvv10 | 600 | Cd4Pb2O8 | 13.269 | 32 | −253.39234 | 0.037 | 0.0064 |
| VASP | r2scan+rvv10 (spin) | 500 | Bi10Pb3 | 35.573 | 4 | −745.30735 |  | 0.3893 |
| VASP | r2scan+rvv10 | 600 | Bi10Pb3 | 34.843 | 5 | −745.56483 | −0.004 | 0.0196 |
| VASP | r2scan+rvv10 | 600 | Bi10Pb3 | 34.843 | 8 | −745.44752 | 0.056 | 0.1717 |
| VASP | r2scan+rvv10 | 600 | Bi10Pb3 | 34.514 | 8 | −745.46683 | 0.022 | 0.0145 |
| VASP | r2scan+rvv10 (spin) | 500 | Li1F1 | 8.176 | 20 | −13.27824 |  | 0.0000 |
| VASP | r2scan+rvv10 | 600 | Li1F1 | 7.865 | 16 | −13.28396 | 0.098 | 0.0000 |
| VASP | r2scan+rvv10 | 600 | Li1F1 | 7.865 | 56 | −13.28395 | −0.220 | 0.0000 |
| VASP | r2scan+rvv10 (spin) | 500 | Li2O1 | 7.961 | 16 | −19.90133 |  | 0.0000 |
| VASP | r2scan+rvv10 | 600 | Li2O1 | 7.968 | 10 | −19.90801 | 0.002 | 0.0000 |
| VASP | r2scan+rvv10 | 600 | Li2O1 | 7.968 | 35 | −19.90823 | 0.003 | 0.0000 |
| VASP | r2scan+rvv10 (spin) | 500 | Bi2 | 36.855 | 13 | −115.77432 |  | 0.1963 |
| VASP | r2scan+rvv10 | 600 | Bi2 | 35.870 | 13 | −115.79548 | −0.057 | 0.0144 |
| VASP | r2scan+rvv10 | 600 | Bi2 | 35.870 | 40 | −115.74616 | 0.086 | 0.2040 |
| VASP | r2scan+rvv10 | 600 | Bi2 | 35.504 | 40 | −115.75106 | −0.000 | 0.0005 |
| VASP | r2scan+rvv10 (spin) | 500 | Cd2 | 22.121 | 21 | −39.45223 |  | 0.0000 |
| VASP | r2scan+rvv10 | 600 | Cd2 | 21.156 | 42 | −39.51250 | 0.044 | 0.0000 |
| VASP | r2scan+rvv10 (spin) | 500 | Cd2 | 21.156 | 84 | −39.50781 |  | 0.0000 |
| VASP | r2scan+rvv10 | 500 | Cd2 | 21.156 | 84 | −39.50781 |  | 0.0000 |
| VASP | r2scan+rvv10 | 600 | Cd2 | 21.156 | 222 | −39.49995 | 0.227 | 0.0000 |
| VASP | r2scan+rvv10 | 600 | Cd2 | 21.432 | 222 | −39.50551 | −0.011 | 0.0000 |
